# A search for the full decomposition for F1-1: K2Ti3Al4SN8

Its self-consistent runs, the preliminary ones and those for corrections included. Energies and band edges depend on the cutoff and k-points, and different programs and functionals share no zero
| Program | Functional | Cutoff (eV) | Cell | Å³/atom | k-points | Energy (eV) | Pressure (GPa) | Largest force (eV/Å) |
| --- | --- | --- | --- | --- | --- | --- | --- | --- |
| VASP | r2scan+rvv10 (spin) | 500 | N4 | 22.291 | 15 | −36.05273 |  | 0.8849 |
| VASP | r2scan+rvv10 | 600 | N4 | 20.298 | 9 | −36.10098 | 0.019 | 0.0264 |
| VASP | r2scan+rvv10 | 600 | N4 | 20.013 | 9 | −36.10137 | 0.050 | 0.0315 |
| VASP | r2scan+rvv10 | 600 | N4 | 20.013 | 39 | −36.10162 | −0.013 | 0.0309 |
| VASP | r2scan+rvv10 (spin) | 500 | Al2N2 | 10.408 | 21 | −38.05245 |  | 0.0016 |
| VASP | r2scan+rvv10 | 600 | Al2N2 | 10.348 | 15 | −38.04971 | 0.057 | 0.0006 |
| VASP | r2scan+rvv10 | 600 | Al2N2 | 10.348 | 56 | −38.05494 | 0.065 | 0.0033 |
| VASP | r2scan+rvv10 (spin) | 500 | K2S1 | 33.554 | 8 | −27.95380 |  | 0.0000 |
| VASP | r2scan+rvv10 | 600 | K2S1 | 33.127 | 4 | −27.95543 | −0.007 | 0.0000 |
| VASP | r2scan+rvv10 | 600 | K2S1 | 33.127 | 16 | −27.95794 | 0.028 | 0.0000 |
| VASP | r2scan+rvv10 (spin) | 500 | Ti8N9 | 9.899 | 18 | −233.16408 |  | 0.4894 |
| VASP | r2scan+rvv10 | 600 | Ti8N9 | 9.785 | 31 | −233.29630 | 0.032 | 0.0178 |
| VASP | r2scan+rvv10 (spin) | 500 | Ti8N9 | 9.785 | 74 | −233.20697 |  | 0.0440 |
| VASP | r2scan+rvv10 | 500 | Ti8N9 | 9.785 | 74 | −233.20697 |  | 0.0424 |
| VASP | r2scan+rvv10 | 600 | Ti8N9 | 9.785 | 146 | −233.30367 | 0.005 | 0.0465 |
| VASP | r2scan+rvv10 (spin) | 500 | Ti1Al1 | 16.063 | 24 | −22.43552 |  | 0.0000 |
| VASP | r2scan+rvv10 (spin) | 600 | Ti1Al1 | 15.962 | 63 | −22.45733 | 0.064 | 0.0000 |
| VASP | r2scan+rvv10 (spin) | 600 | Ti1Al1 | 16.031 | 63 | −22.44621 | −0.032 | 0.0000 |
| VASP | r2scan+rvv10 (spin) | 500 | Ti1Al1 | 15.962 | 126 | −22.43974 |  | 0.0000 |
| VASP | r2scan+rvv10 | 500 | Ti1Al1 | 15.962 | 126 | −22.43974 |  | 0.0000 |
| VASP | r2scan+rvv10 | 600 | Ti1Al1 | 15.962 | 312 | −22.45632 | 0.037 | 0.0000 |
| VASP | r2scan+rvv10 (spin) | 500 | Ti4Al8 | 15.707 | 6 | −118.53958 |  | 0.0802 |
| VASP | r2scan+rvv10 | 600 | Ti4Al8 | 15.629 | 10 | −118.54473 | 0.004 | 0.0012 |
| VASP | r2scan+rvv10 (spin) | 500 | Ti4Al8 | 15.629 | 21 | −118.51830 |  | 0.0294 |
| VASP | r2scan+rvv10 | 500 | Ti4Al8 | 15.629 | 21 | −118.51830 |  | 0.0289 |
| VASP | r2scan+rvv10 | 600 | Ti4Al8 | 15.629 | 35 | −118.60953 | −0.076 | 0.0586 |
| VASP | r2scan+rvv10 (spin) | 500 | Al5Ti3 | 15.805 | 12 | −81.67396 |  | 0.0837 |
| VASP | r2scan+rvv10 | 600 | Al5Ti3 | 15.694 | 12 | −81.67017 | −0.005 | 0.0326 |
| VASP | r2scan+rvv10 (spin) | 500 | Al5Ti3 | 15.694 | 30 | −81.64386 |  | 0.1896 |
| VASP | r2scan+rvv10 | 500 | Al5Ti3 | 15.694 | 30 | −81.64140 |  | 0.2141 |
| VASP | r2scan+rvv10 (spin) | 600 | Al5Ti3 | 15.694 | 48 | −81.70569 | 0.011 | 0.1910 |
| VASP | r2scan+rvv10 (spin) | 600 | Al5Ti3 | 15.694 | 48 | −81.70569 | 0.019 | 0.1910 |
